# A shear to the peak of the stress for S1: Ag4B2OF8

Its self-consistent runs, the preliminary ones and those for corrections included. Energies and band edges depend on the cutoff and k-points, and different programs and functionals share no zero. A gap that is reported also takes in k-points off these meshes
| Program | Functional | Cutoff (eV) | Cell | Å³/atom | k-points | Energy (eV) | Band edges on its mesh (eV) | Pressure (GPa) | Largest force (eV/Å) |
| --- | --- | --- | --- | --- | --- | --- | --- | --- | --- |
| Our DFT code | r2scan+rvv10 | 500 | Ag8B4O2F16 | 12.478 | 12 | −75539.56317 | 7.0458 8.5397 | −0.001 | 0.0003 |
| Our DFT code | r2scan+rvv10 | 500 | Ag8B4O2F16 | 12.478 | 38 | −75539.56318 | 7.0315 8.5397 | −0.001 | 0.0002 |
| Our DFT code | r2scan+rvv10 | 500 | Ag8B4O2F16 | 12.478 | 17 | −75539.55947 | 7.0345 8.5419 | 0.021 | 0.0016 |
| Our DFT code | r2scan+rvv10 | 500 | Ag8B4O2F16 | 12.603 | 17 | −75539.55241 | 6.8941 8.3938 | −0.478 | 0.0010 |
| Our DFT code | r2scan+rvv10 | 500 | Ag8B4O2F16 | 12.603 | 17 | −75539.55307 | 6.8858 8.3859 | −0.497 | 0.0022 |
| Our DFT code | r2scan+rvv10 | 500 | Ag8B4O2F16 | 12.603 | 17 | −75539.55113 | 6.8860 8.3828 | −0.537 | 0.0017 |
| Our DFT code | r2scan+rvv10 | 500 | Ag8B4O2F16 | 12.482 | 17 | −75539.55957 | 7.0287 8.5353 | 0.002 | 0.0019 |
| Our DFT code | r2scan+rvv10 | 500 | Ag8B4O2F16 | 12.495 | 17 | −75539.50566 | 7.0208 8.5158 | 0.040 | 0.0014 |
| Our DFT code | r2scan+rvv10 | 500 | Ag8B4O2F16 | 12.503 | 17 | −75539.50580 | 7.0123 8.5062 | 0.005 | 0.0018 |
| Our DFT code | r2scan+rvv10 | 500 | Ag8B4O2F16 | 12.530 | 17 | −75539.34380 | 7.0052 8.4505 | 0.066 | 0.0020 |
| Our DFT code | r2scan+rvv10 | 500 | Ag8B4O2F16 | 12.544 | 17 | −75539.34532 | 6.9935 8.4360 | 0.008 | 0.0026 |
| Our DFT code | r2scan+rvv10 | 500 | Ag8B4O2F16 | 12.583 | 17 | −75539.11559 | 7.0032 8.3476 | 0.030 | 0.0007 |
| Our DFT code | r2scan+rvv10 | 500 | Ag8B4O2F16 | 12.589 | 17 | −75539.12265 | 7.0049 8.3452 | 0.004 | 0.0020 |
| Our DFT code | r2scan+rvv10 | 500 | Ag8B4O2F16 | 12.591 | 17 | −75539.12285 | 7.0020 8.3426 | −0.001 | 0.0006 |
| Our DFT code | r2scan+rvv10 | 500 | Ag8B4O2F16 | 12.634 | 17 | −75538.88974 | 7.0048 8.2695 | 0.132 | 0.0017 |
| Our DFT code | r2scan+rvv10 | 500 | Ag8B4O2F16 | 12.667 | 17 | −75538.89019 | 6.9690 8.2476 | 0.072 | 0.0013 |
| Our DFT code | r2scan+rvv10 | 500 | Ag8B4O2F16 | 12.703 | 17 | −75538.89096 | 6.9321 8.2230 | 0.006 | 0.0011 |
| Our DFT code | r2scan+rvv10 | 500 | Ag8B4O2F16 | 12.812 | 17 | −75538.66739 | 6.8576 8.1891 | 0.380 | 0.0022 |
| Our DFT code | r2scan+rvv10 | 500 | Ag8B4O2F16 | 13.023 | 17 | −75538.67667 | 6.6123 8.0357 | 0.055 | 0.0013 |
| Our DFT code | r2scan+rvv10 | 500 | Ag8B4O2F16 | 13.064 | 17 | −75538.68087 | 6.5717 8.0003 | −0.012 | 0.0021 |
| Our DFT code | r2scan+rvv10 | 500 | Ag8B4O2F16 | 13.061 | 17 | −75538.68214 | 6.5785 8.0031 | −0.004 | 0.0004 |
| Our DFT code | r2scan+rvv10 | 500 | Ag8B4O2F16 | 12.882 | 17 | −75538.78083 | 6.7658 8.1170 | −0.008 | 0.0015 |
| Our DFT code | r2scan+rvv10 | 500 | Ag8B4O2F16 | 12.793 | 17 | −75538.83479 | 6.8507 8.1676 | −0.021 | 0.0018 |
| Our DFT code | r2scan+rvv10 | 500 | Ag8B4O2F16 | 12.781 | 17 | −75538.83422 | 6.8621 8.1755 | −0.004 | 0.0016 |
